# Thermoelectric transport: RbXeF3, polymorph S20

The nominal charges in RbXeF3 are Rb +1, Xe +2 and F -1.

Seebeck coefficient from the bands alone at 300 K, by net doping, for S20 with a gap of 6.31 eV, in μV/K (VASP, r²SCAN without spin–orbit coupling; BoltzTraP2; ± is the largest change with a tenth of the k-points left out)
| State | Carriers | 10¹⁸ per cm³ | 10¹⁹ | 10²⁰ | 10¹⁹, with the rate following the density of states |
| --- | --- | --- | --- | --- | --- |
| S20 | holes | +746 | +548 ± 1 | +349 | +516 |
| S20 | electrons | −654 | −456 ± 1 | −264 | −398 |

No power factor or zT
Neither is given for holes and electrons, since their scattering wasn't calculated.
